# Inelastic neutron scattering: Ge2Bi3Sb3F32, polymorph F3

The nominal charges in Ge2Bi3Sb3F32 are Ge +4, Bi +3, Sb +5 and F -1.

Inelastic neutron scattering of polymorph F3: peaks of a powder's coherent one-phonon spectrum at 20 K, from the learned potential's phonons, averaged over Q from 2 to 10 1/Å
Polymorph F3's values are those of ordering F3-1 (P1, 40 atoms) alone. It stands for 100% of the weight at 300 K, which is its own and that of any other orderings that weren't calculated and are assigned to it. It is periodic, so disorder among the sites isn't included.
A peak is a bin, 1.25 meV wide, that stands over three combined standard errors above the dip between it and any higher one. The search starts after the first bin that lies wholly above 0.1 THz, and at most the ten highest are listed.
| Energy (meV) | THz | S (fm² per meV and atom) | Standard error of S over ten batches of directions |
| --- | --- | --- | --- |
| 5.6 | 1.36 | 0.2164 | ±0.0027 |
| 11.8 | 2.86 | 0.1695 | ±0.0023 |
| 18.1 | 4.37 | 0.0753 | ±0.0009 |
| 21.8 | 5.28 | 0.0933 | ±0.0017 |
| 24.3 | 5.88 | 0.0938 | ±0.0011 |
| 33.0 | 7.99 | 0.0750 | ±0.0007 |
| 35.5 | 8.59 | 0.0724 | ±0.0006 |
| 40.5 | 9.80 | 0.0424 | ±0.0008 |
| 46.8 | 11.31 | 0.0181 | ±0.0004 |
| 89.2 | 21.56 | 0.0179 | ±0.0003 |

Limits and warnings
The bars cover the sampling alone. Incoherent scattering, absorption, scattering by several phonons and the modes' widths are left out, as is which Q and E an instrument can reach.
With the force constants interpolated between the supercell's own wave vectors, F3 has imaginary modes down to 0.54i THz, which are left out of any sum that meets them. At q = (0, 1/2, 0) in the conventional cell's reciprocal axes, interpolation gives 0.54i THz, and a supercell that holds that wave vector gives 0.53 THz. So that mode is an artefact of the interpolation. False softness tends to overstate the atoms' thermal motion, and makes other values that hang on the lowest modes less sure.
In F3 48% of the rms force at 600 K isn't harmonic, so its values at that temperature and above are rough.
No separate long-range electric term is added to the phonons, so the splitting of longitudinal from transverse optical modes is missing at Γ and rough near it.

Wall time and hardware
The phonons, the pair distributions and the neutron spectra together, in the learned potential, for F3 (40 atoms in the cell): 62 s on one H100 and 20 CPU cores, both shared with up to five other calculations.
